# Phonons of S12 in DFT: ErAs3O9

Calculated with VASP (r²SCAN+rVV10) and phonopy.

## The displacements

| Run | Atom | Displacement (Å) | Energy above the undisplaced cell (meV) | Restoring force over displacement (eV/Å²) | Electronic steps |
| --- | --- | --- | --- | --- | --- |
| 1 | O 1 | 0.0000 0.0200 0.0000 | 3.03 | 13.700 | 11 |
| 2 | O 1 | 0.0000 0.0000 0.0200 | 3.84 | 17.490 | 12 |
| 3 | O 1 | 0.0200 0.0000 0.0000 | 4.47 | 20.946 | 12 |
| 4 | O 2 | 0.0000 0.0200 0.0000 | 1.31 | 5.291 | 12 |
| 5 | O 2 | 0.0000 0.0000 0.0200 | 2.79 | 10.662 | 12 |
| 6 | O 2 | 0.0200 0.0000 0.0000 | 7.28 | 37.312 | 12 |
| 7 | O 8 | 0.0000 0.0200 0.0000 | 6.54 | 30.103 | 12 |
| 8 | O 8 | 0.0000 0.0000 0.0200 | 2.22 | 8.981 | 12 |
| 9 | O 8 | 0.0200 0.0000 0.0000 | 2.70 | 11.647 | 12 |
| 10 | O 9 | 0.0000 0.0200 0.0000 | 3.29 | 14.647 | 12 |
| 11 | O 9 | 0.0000 0.0000 0.0200 | 6.25 | 28.923 | 12 |
| 12 | O 9 | 0.0200 0.0000 0.0000 | 2.63 | 10.911 | 11 |
| 13 | O 10 | 0.0000 0.0200 0.0000 | 1.43 | 5.051 | 12 |
| 14 | O 10 | 0.0000 0.0000 0.0200 | 6.63 | 31.495 | 12 |
| 15 | O 10 | 0.0200 0.0000 0.0000 | 3.49 | 16.131 | 11 |
| 16 | O 17 | 0.0000 0.0200 0.0000 | 1.92 | 9.198 | 12 |
| 17 | O 17 | 0.0000 0.0000 0.0200 | 3.10 | 13.561 | 12 |
| 18 | O 17 | 0.0200 0.0000 0.0000 | 6.67 | 31.188 | 12 |
| 19 | O 18 | 0.0000 0.0200 0.0000 | 2.80 | 13.035 | 12 |
| 20 | O 18 | 0.0000 0.0000 0.0200 | 2.55 | 12.417 | 11 |
| 21 | O 18 | 0.0200 0.0000 0.0000 | 6.36 | 29.060 | 12 |
| 22 | O 25 | 0.0000 0.0200 0.0000 | 7.56 | 36.054 | 12 |
| 23 | O 25 | 0.0000 0.0000 0.0200 | 1.29 | 3.983 | 12 |
| 24 | O 25 | 0.0200 0.0000 0.0000 | 2.61 | 12.020 | 12 |
| 25 | O 26 | 0.0000 0.0200 0.0000 | 7.04 | 33.476 | 11 |
| 26 | O 26 | 0.0000 0.0000 0.0200 | 1.56 | 5.861 | 11 |
| 27 | O 26 | 0.0200 0.0000 0.0000 | 2.92 | 12.723 | 12 |
| 28 | As 37 | 0.0000 0.0200 0.0000 | 12.92 | 63.328 | 11 |
| 29 | As 37 | 0.0000 0.0000 0.0200 | 7.45 | 35.442 | 12 |
| 30 | As 37 | 0.0200 0.0000 0.0000 | 9.18 | 43.249 | 12 |
| 31 | As 41 | 0.0000 0.0200 0.0000 | 9.02 | 44.555 | 12 |
| 32 | As 41 | 0.0000 0.0000 0.0200 | 9.47 | 45.260 | 12 |
| 33 | As 41 | 0.0200 0.0000 0.0000 | 11.27 | 54.926 | 12 |
| 34 | As 42 | 0.0000 0.0200 0.0000 | 7.70 | 36.424 | 12 |
| 35 | As 42 | 0.0000 0.0000 0.0200 | 8.25 | 40.825 | 12 |
| 36 | As 42 | 0.0200 0.0000 0.0000 | 13.96 | 67.525 | 12 |
| 37 | Er 49 | 0.0000 0.0200 0.0000 | 3.08 | 12.437 | 11 |
| 38 | Er 49 | 0.0000 0.0000 0.0200 | 3.62 | 15.255 | 12 |
| 39 | Er 49 | 0.0200 0.0000 0.0000 | 3.59 | 17.143 | 12 |
| 40 | O 1 | 0.0000 −0.0200 0.0000 | 3.16 | 13.510 | 12 |
| 41 | O 1 | 0.0000 0.0000 −0.0200 | 3.92 | 17.722 | 11 |
| 42 | O 1 | −0.0200 0.0000 0.0000 | 4.73 | 21.461 | 12 |
| 43 | O 2 | 0.0000 −0.0200 0.0000 | 1.53 | 5.089 | 12 |
| 44 | O 2 | 0.0000 0.0000 −0.0200 | 2.30 | 11.146 | 12 |
| 45 | O 2 | −0.0200 0.0000 0.0000 | 9.06 | 40.876 | 12 |
| 46 | O 8 | 0.0000 −0.0200 0.0000 | 6.50 | 31.398 | 12 |
| 47 | O 8 | 0.0000 0.0000 −0.0200 | 2.17 | 9.219 | 12 |
| 48 | O 8 | −0.0200 0.0000 0.0000 | 2.69 | 11.539 | 12 |
| 49 | O 9 | 0.0000 −0.0200 0.0000 | 3.33 | 14.788 | 12 |
| 50 | O 9 | 0.0000 0.0000 −0.0200 | 6.13 | 29.264 | 12 |
| 51 | O 9 | −0.0200 0.0000 0.0000 | 2.53 | 11.192 | 12 |
| 52 | O 10 | 0.0000 −0.0200 0.0000 | 1.34 | 5.110 | 12 |
| 53 | O 10 | 0.0000 0.0000 −0.0200 | 7.14 | 33.564 | 12 |
| 54 | O 10 | −0.0200 0.0000 0.0000 | 3.87 | 16.832 | 12 |
| 55 | O 17 | 0.0000 −0.0200 0.0000 | 2.54 | 9.348 | 12 |
| 56 | O 17 | 0.0000 0.0000 −0.0200 | 3.01 | 13.268 | 12 |
| 57 | O 17 | −0.0200 0.0000 0.0000 | 6.15 | 29.287 | 12 |
| 58 | O 18 | 0.0000 −0.0200 0.0000 | 3.13 | 12.833 | 11 |
| 59 | O 18 | 0.0000 0.0000 −0.0200 | 3.19 | 12.608 | 12 |
| 60 | O 18 | −0.0200 0.0000 0.0000 | 5.71 | 27.585 | 12 |
| 61 | O 25 | 0.0000 −0.0200 0.0000 | 7.21 | 34.180 | 11 |
| 62 | O 25 | 0.0000 0.0000 −0.0200 | 1.02 | 3.836 | 11 |
| 63 | O 25 | −0.0200 0.0000 0.0000 | 3.01 | 12.304 | 11 |
| 64 | O 26 | 0.0000 −0.0200 0.0000 | 6.72 | 31.867 | 12 |
| 65 | O 26 | 0.0000 0.0000 −0.0200 | 1.59 | 6.064 | 11 |
| 66 | O 26 | −0.0200 0.0000 0.0000 | 2.85 | 12.405 | 12 |
| 67 | As 37 | 0.0000 −0.0200 0.0000 | 12.94 | 62.467 | 12 |
| 68 | As 37 | 0.0000 0.0000 −0.0200 | 7.41 | 35.106 | 12 |
| 69 | As 37 | −0.0200 0.0000 0.0000 | 9.02 | 43.842 | 12 |
| 70 | As 41 | 0.0000 −0.0200 0.0000 | 9.49 | 43.767 | 12 |
| 71 | As 41 | 0.0000 0.0000 −0.0200 | 9.47 | 45.863 | 12 |
| 72 | As 41 | −0.0200 0.0000 0.0000 | 11.53 | 54.931 | 12 |
| 73 | As 42 | 0.0000 −0.0200 0.0000 | 8.13 | 38.863 | 12 |
| 74 | As 42 | 0.0000 0.0000 −0.0200 | 8.29 | 38.461 | 12 |
| 75 | As 42 | −0.0200 0.0000 0.0000 | 13.25 | 64.956 | 12 |
| 76 | Er 49 | 0.0000 −0.0200 0.0000 | 2.59 | 12.616 | 11 |
| 77 | Er 49 | 0.0000 0.0000 −0.0200 | 3.13 | 15.077 | 12 |
| 78 | Er 49 | −0.0200 0.0000 0.0000 | 3.97 | 17.190 | 12 |

## The run that the report quotes

```
DAV:   6    -0.609909045918E+03   -0.29427E-04   -0.38457E-03  6640   0.506E-01    0.622E-02
DAV:   7    -0.609909181561E+03   -0.13564E-03   -0.16051E-03  7680   0.249E-01    0.404E-02
DAV:   8    -0.609909190793E+03   -0.92319E-05   -0.37341E-04  6400   0.174E-01    0.253E-02
DAV:   9    -0.609909197994E+03   -0.72019E-05   -0.19071E-04  7656   0.711E-02    0.117E-02
DAV:  10    -0.609909194861E+03    0.31331E-05   -0.37499E-05  5192   0.524E-02    0.403E-03
DAV:  11    -0.609909193027E+03    0.18345E-05   -0.12955E-05  4272   0.231E-02    0.186E-03
DAV:  12    -0.609909192409E+03    0.61758E-06   -0.58320E-06  3976   0.165E-02
   1 F= -.60990919E+03 E0= -.60990919E+03  d E =-.766444E-36
```

```
  FREE ENERGIE OF THE ION-ELECTRON SYSTEM (eV)
  ---------------------------------------------------
  free  energy   TOTEN  =      -609.90919241 eV

  energy  without entropy=     -609.90919241  energy(sigma->0) =     -609.90919241
 POSITION                                       TOTAL-FORCE (eV/Angst)
 -----------------------------------------------------------------------------------
      9.26807      4.51333      8.65063         0.028074     -0.001801      0.024648
      9.71594      5.08877      1.71252         0.731764      0.138528     -0.188435
      7.70092      0.94226      3.67783        -0.000129      0.000665      0.010687
      7.25306      1.51770      6.68532        -0.032986      0.007027     -0.013097
      3.61174      6.19988      8.65063        -0.000035     -0.002018     -0.000350
      4.05961      5.62444      1.71252         0.019454     -0.006499     -0.010629
      2.04459      2.62881      3.67783        -0.018800      0.000503      0.009713
      3.51204      4.06510      6.89210        -0.000473     -0.002039     -0.003399
      2.15287      6.37847      6.40139        -0.008350      0.003964     -0.004804
      2.53572      5.73437      3.90644         0.004668     -0.004039      0.011094
      9.15979      0.76367      1.42859         0.023730     -0.020450     -0.011734
      8.77694      1.40777      8.87924        -0.002683      0.004064      0.014547
      9.16837      6.64811      6.89210         0.008895      0.004091     -0.002030
      8.19205      4.97884      3.90644         0.079053      0.007532      0.010183
      3.50346      2.80740      1.42859        -0.003601      0.002963      0.002588
      3.12061      2.16330      8.87924        -0.018227     -0.004068      0.001703
      1.26582      4.64453      8.38450        -0.029934      0.011212      0.015543
      1.28691      5.09602      1.51437        -0.037431      0.000563      0.006526
     10.02576      2.04612      6.48718         0.018145     -0.005055      0.012844
     10.04684      2.49761      3.41169         0.026558      0.001231      0.002299
      6.92215      6.06868      8.38450        -0.000982     -0.014049     -0.010165
      6.94324      5.61719      1.51437         0.412055     -0.248977      0.190432
      4.36943      1.52495      6.48718         0.013444      0.006037      0.013192
      4.39051      1.07346      3.41169         0.008090      0.013296      0.005300
      5.28775      1.00321      0.26872         0.007700     -0.003443     -0.006503
      6.02148      3.38822      4.55972        -0.002325     -0.013812      0.010898
     10.94408      2.56786      0.26872         0.012519      0.024388     -0.000072
      0.36515      0.18285      4.55972        -0.010044      0.013358     -0.001870
      5.29118      3.75392      9.53252        -0.003118      0.005180     -0.005397
      6.02491      6.13893      5.24153        -0.006220      0.007324     -0.001720
     10.94751      6.95929      9.53252         0.005348     -0.024355      0.007348
      0.36858      4.57428      5.24153        -0.016907     -0.010566     -0.007141
      1.59673      2.05337      6.68532        -0.043633     -0.006632     -0.018937
      2.14429      0.49403      1.91929        -0.010944     -0.006451     -0.003764
      7.80920      4.33474      6.40139         0.002672     -0.004883      0.001341
      7.80062      3.07704      1.91929         0.085995      0.060365      0.017608
      6.83718      4.73908      4.99687        -0.014189     -0.001225     -0.046167
      4.47548      2.40306      0.02407         0.026372      0.001540      0.001796
      1.18085      5.97413      4.99687         0.004806     -0.002068      0.004453
     10.13181      1.16801      0.02407        -0.013407      0.003798     -0.001174
      8.25354      5.38967      7.71106        -0.020754      0.024282     -0.003629
      8.20275      4.78343      2.17107        -1.359147      0.081055      0.029430
      8.78624      1.21236      7.14387        -0.000890      0.001253      0.002480
      8.71546      1.81860      2.73826        -0.061286      0.009827     -0.007895
      2.59721      5.32354      7.71106         0.023525     -0.011282      0.001548
      2.52642      5.92978      2.17107         0.020159      0.002256      0.006838
      3.12991      2.35871      7.14387         0.016658     -0.005290      0.014793
      3.05912      1.75247      2.73826         0.007328     -0.012224     -0.004058
      5.91108      1.18780      4.98143         0.011086     -0.008536     -0.022492
     11.05791      4.75887      0.00862         0.054071     -0.016748     -0.080677
      0.25475      2.38327      4.98143         0.018899      0.007438     -0.007854
      5.40158      5.95434      0.00862         0.045427     -0.007230      0.034160
 -----------------------------------------------------------------------------------
    total drift:                               -0.003771     -0.001468     -0.048205
```

## Frequencies at the wave vectors that the supercell holds, in THz

Further known sources of error: the phonons' missing dipole–dipole term.
